# Tests for magnetic moments: CaAlSClO

The nominal charges in CaAlSClO are Ca +2, Al +3, S -2, Cl -1 and O -2.

Our DFT code, spin-polarised r²SCAN, polymorph S1, seeded moments: parallel (some lines and columns)
Crystal: 20 atoms, lattice volume = 449.689 Å³
Starting moments: Σ|m| = 20 μB on 20 of 20 sites
SCF iter   1: F=-19703.126468 eV  dr2=3.54e1  M=0.000 μB ∫|m|=1.591 μB
SCF iter   2: F=-19714.002705 eV  dr2=1.55e1  M=0.000 μB ∫|m|=1.074 μB
SCF iter  10: F=-19720.792428 eV  dr2=7.22e-5  M=0.000 μB ∫|m|=0.043 μB
SCF iter  19: F=-19720.792569 eV  dr2=4.65e-11  M=0.000 μB ∫|m|=0.000 μB
SCF converged after 19 iterations
Magnetization: 0.0000 μB (64.0000 up, 64.0000 down)
Absolute magnetization: 0.0000 μB (∫|ρ↑−ρ↓|, with the PAW one-centre terms)
E sigma→0 (E₀):  -19720.792569 eV

Our DFT code, spin-polarised r²SCAN, polymorph S1, seeded moments: opposed 1 (some lines and columns)
Crystal: 20 atoms, lattice volume = 449.689 Å³
Starting moments: Σ|m| = 20 μB on 20 of 20 sites
SCF iter   1: F=-19701.839498 eV  dr2=3.59e1  M=0.000 μB ∫|m|=3.533 μB
SCF iter   2: F=-19713.651132 eV  dr2=1.55e1  M=0.000 μB ∫|m|=2.572 μB
SCF iter  11: F=-19720.792551 eV  dr2=2.50e-5  M=0.000 μB ∫|m|=0.009 μB
SCF iter  20: F=-19720.792569 eV  dr2=1.27e-11  M=0.000 μB ∫|m|=0.000 μB
SCF converged after 20 iterations
Magnetization: 0.0000 μB (64.0000 up, 64.0000 down)
Absolute magnetization: 0.0000 μB (∫|ρ↑−ρ↓|, with the PAW one-centre terms)
E sigma→0 (E₀):  -19720.792569 eV

Our DFT code, spin-polarised r²SCAN, polymorph S1, seeded moments: opposed 2 (some lines and columns)
Crystal: 20 atoms, lattice volume = 449.689 Å³
Starting moments: Σ|m| = 20 μB on 20 of 20 sites
SCF iter   1: F=-19703.288484 eV  dr2=3.47e1  M=0.000 μB ∫|m|=2.700 μB
SCF iter   2: F=-19713.741708 eV  dr2=1.55e1  M=0.000 μB ∫|m|=2.026 μB
SCF iter  11: F=-19720.792550 eV  dr2=2.16e-5  M=0.000 μB ∫|m|=0.009 μB
SCF iter  20: F=-19720.792569 eV  dr2=9.99e-12  M=0.000 μB ∫|m|=0.000 μB
SCF converged after 20 iterations
Magnetization: 0.0000 μB (64.0000 up, 64.0000 down)
Absolute magnetization: 0.0000 μB (∫|ρ↑−ρ↓|, with the PAW one-centre terms)
E sigma→0 (E₀):  -19720.792569 eV

Our DFT code, spin-polarised r²SCAN, polymorph S3, seeded moments: parallel (some lines and columns)
Crystal: 60 atoms, lattice volume = 1250.918 Å³
Starting moments: Σ|m| = 60 μB on 60 of 60 sites
SCF iter   1: F=-59079.378640 eV  dr2=1.46e2  M=0.000 μB ∫|m|=4.465 μB
SCF iter   2: F=-59132.688281 eV  dr2=5.98e1  M=0.000 μB ∫|m|=2.998 μB
SCF iter  10: F=-59162.184813 eV  dr2=3.30e-4  M=0.000 μB ∫|m|=0.142 μB
SCF iter  19: F=-59162.185322 eV  dr2=2.87e-10  M=0.000 μB ∫|m|=0.000 μB
SCF converged after 19 iterations
Magnetization: 0.0000 μB (192.0000 up, 192.0000 down)
Absolute magnetization: 0.0001 μB (∫|ρ↑−ρ↓|, with the PAW one-centre terms)
E sigma→0 (E₀):  -59162.185322 eV

Our DFT code, spin-polarised r²SCAN, polymorph S3, seeded moments: opposed 1 (some lines and columns)
Crystal: 60 atoms, lattice volume = 1250.918 Å³
Starting moments: Σ|m| = 60 μB on 60 of 60 sites
SCF iter   1: F=-59073.036940 eV  dr2=1.50e2  M=0.000 μB ∫|m|=9.612 μB
SCF iter   2: F=-59132.257598 eV  dr2=5.88e1  M=0.000 μB ∫|m|=6.675 μB
SCF iter  11: F=-59162.185204 eV  dr2=1.19e-4  M=0.000 μB ∫|m|=0.039 μB
SCF iter  20: F=-59162.185322 eV  dr2=3.43e-11  M=0.000 μB ∫|m|=0.000 μB
SCF converged after 20 iterations
Magnetization: 0.0000 μB (192.0000 up, 192.0000 down)
Absolute magnetization: 0.0000 μB (∫|ρ↑−ρ↓|, with the PAW one-centre terms)
E sigma→0 (E₀):  -59162.185322 eV

Our DFT code, spin-polarised r²SCAN, polymorph S3, seeded moments: opposed 2 (some lines and columns)
Crystal: 60 atoms, lattice volume = 1250.918 Å³
Starting moments: Σ|m| = 60 μB on 60 of 60 sites
SCF iter   1: F=-59073.723553 eV  dr2=1.50e2  M=0.000 μB ∫|m|=8.864 μB
SCF iter   2: F=-59132.450197 eV  dr2=5.87e1  M=0.000 μB ∫|m|=6.168 μB
SCF iter  11: F=-59162.185196 eV  dr2=1.19e-4  M=0.000 μB ∫|m|=0.043 μB
SCF iter  20: F=-59162.185322 eV  dr2=3.41e-11  M=0.000 μB ∫|m|=0.000 μB
SCF converged after 20 iterations
Magnetization: 0.0000 μB (192.0000 up, 192.0000 down)
Absolute magnetization: 0.0000 μB (∫|ρ↑−ρ↓|, with the PAW one-centre terms)
E sigma→0 (E₀):  -59162.185322 eV

Our DFT code, spin-polarised r²SCAN, polymorph S9, seeded moments: parallel (some lines and columns)
Crystal: 60 atoms, lattice volume = 1261.074 Å³
Starting moments: Σ|m| = 60 μB on 60 of 60 sites
SCF iter   1: F=-59041.694036 eV  dr2=1.88e2  M=2.014 μB ∫|m|=5.207 μB
SCF iter   2: F=-59117.280456 eV  dr2=8.47e1  M=0.000 μB ∫|m|=3.162 μB
SCF iter  11: F=-59162.041655 eV  dr2=3.22e-4  M=0.000 μB ∫|m|=0.115 μB
SCF iter  20: F=-59162.042048 eV  dr2=4.77e-10  M=0.000 μB ∫|m|=0.000 μB
SCF converged after 20 iterations
Magnetization: 0.0000 μB (192.0000 up, 192.0000 down)
Absolute magnetization: 0.0001 μB (∫|ρ↑−ρ↓|, with the PAW one-centre terms)
E sigma→0 (E₀):  -59162.042048 eV

Our DFT code, spin-polarised r²SCAN, polymorph S9, seeded moments: opposed 1 (some lines and columns)
Crystal: 60 atoms, lattice volume = 1261.074 Å³
Starting moments: Σ|m| = 60 μB on 60 of 60 sites
SCF iter   1: F=-59055.142373 eV  dr2=1.73e2  M=0.018 μB ∫|m|=9.857 μB
SCF iter   2: F=-59128.498125 eV  dr2=6.45e1  M=0.000 μB ∫|m|=6.734 μB
SCF iter  11: F=-59162.041910 eV  dr2=1.76e-4  M=0.000 μB ∫|m|=0.041 μB
SCF iter  20: F=-59162.042048 eV  dr2=5.84e-10  M=0.000 μB ∫|m|=0.000 μB
SCF converged after 20 iterations
Magnetization: 0.0000 μB (192.0000 up, 192.0000 down)
Absolute magnetization: 0.0000 μB (∫|ρ↑−ρ↓|, with the PAW one-centre terms)
E sigma→0 (E₀):  -59162.042048 eV

Our DFT code, spin-polarised r²SCAN, polymorph S9, seeded moments: opposed 2 (some lines and columns)
Crystal: 60 atoms, lattice volume = 1261.074 Å³
Starting moments: Σ|m| = 60 μB on 60 of 60 sites
SCF iter   1: F=-59053.406797 eV  dr2=1.75e2  M=-0.033 μB ∫|m|=9.365 μB
SCF iter   2: F=-59128.880830 eV  dr2=6.40e1  M=0.000 μB ∫|m|=6.067 μB
SCF iter  11: F=-59162.041923 eV  dr2=1.64e-4  M=0.000 μB ∫|m|=0.039 μB
SCF iter  20: F=-59162.042048 eV  dr2=7.08e-10  M=0.000 μB ∫|m|=0.000 μB
SCF converged after 20 iterations
Magnetization: 0.0000 μB (192.0000 up, 192.0000 down)
Absolute magnetization: 0.0000 μB (∫|ρ↑−ρ↓|, with the PAW one-centre terms)
E sigma→0 (E₀):  -59162.042048 eV

Our DFT code, spin-polarised r²SCAN, polymorph S4, seeded moments: parallel (some lines and columns)
Crystal: 60 atoms, lattice volume = 1269.306 Å³
Starting moments: Σ|m| = 60 μB on 60 of 60 sites
SCF iter   1: F=-59047.363155 eV  dr2=1.81e2  M=2.000 μB ∫|m|=5.168 μB
SCF iter   2: F=-59119.755188 eV  dr2=8.13e1  M=0.000 μB ∫|m|=3.158 μB
SCF iter  11: F=-59162.176712 eV  dr2=2.50e-4  M=0.000 μB ∫|m|=0.117 μB
SCF iter  20: F=-59162.177088 eV  dr2=3.23e-10  M=0.000 μB ∫|m|=0.000 μB
SCF converged after 20 iterations
Magnetization: 0.0000 μB (192.0000 up, 192.0000 down)
Absolute magnetization: 0.0000 μB (∫|ρ↑−ρ↓|, with the PAW one-centre terms)
E sigma→0 (E₀):  -59162.177088 eV

Our DFT code, spin-polarised r²SCAN, polymorph S4, seeded moments: opposed 1 (some lines and columns)
Crystal: 60 atoms, lattice volume = 1269.306 Å³
Starting moments: Σ|m| = 60 μB on 60 of 60 sites
SCF iter   1: F=-59059.528002 eV  dr2=1.67e2  M=0.000 μB ∫|m|=10.141 μB
SCF iter   2: F=-59129.367937 eV  dr2=6.34e1  M=0.000 μB ∫|m|=6.888 μB
SCF iter  11: F=-59162.176976 eV  dr2=1.59e-4  M=0.000 μB ∫|m|=0.033 μB
SCF iter  20: F=-59162.177088 eV  dr2=3.89e-10  M=0.000 μB ∫|m|=0.000 μB
SCF converged after 20 iterations
Magnetization: 0.0000 μB (192.0000 up, 192.0000 down)
Absolute magnetization: 0.0000 μB (∫|ρ↑−ρ↓|, with the PAW one-centre terms)
E sigma→0 (E₀):  -59162.177088 eV

Our DFT code, spin-polarised r²SCAN, polymorph S4, seeded moments: opposed 2 (some lines and columns)
Crystal: 60 atoms, lattice volume = 1269.306 Å³
Starting moments: Σ|m| = 60 μB on 60 of 60 sites
SCF iter   1: F=-59060.987533 eV  dr2=1.66e2  M=0.000 μB ∫|m|=9.290 μB
SCF iter   2: F=-59129.436327 eV  dr2=6.35e1  M=0.000 μB ∫|m|=6.169 μB
SCF iter  11: F=-59162.176955 eV  dr2=1.60e-4  M=0.000 μB ∫|m|=0.041 μB
SCF iter  20: F=-59162.177088 eV  dr2=3.51e-10  M=0.000 μB ∫|m|=0.000 μB
SCF converged after 20 iterations
Magnetization: 0.0000 μB (192.0000 up, 192.0000 down)
Absolute magnetization: 0.0000 μB (∫|ρ↑−ρ↓|, with the PAW one-centre terms)
E sigma→0 (E₀):  -59162.177088 eV

Our DFT code, spin-polarised r²SCAN, polymorph S5, seeded moments: parallel (some lines and columns)
Crystal: 60 atoms, lattice volume = 1243.253 Å³
Starting moments: Σ|m| = 60 μB on 60 of 60 sites
SCF iter   1: F=-59063.869006 eV  dr2=1.63e2  M=0.910 μB ∫|m|=4.781 μB
SCF iter   2: F=-59131.557581 eV  dr2=6.14e1  M=0.000 μB ∫|m|=3.027 μB
SCF iter  10: F=-59162.130467 eV  dr2=5.01e-4  M=0.000 μB ∫|m|=0.141 μB
SCF iter  19: F=-59162.131011 eV  dr2=5.89e-10  M=0.000 μB ∫|m|=0.000 μB
SCF converged after 19 iterations
Magnetization: 0.0000 μB (192.0000 up, 192.0000 down)
Absolute magnetization: 0.0001 μB (∫|ρ↑−ρ↓|, with the PAW one-centre terms)
E sigma→0 (E₀):  -59162.131011 eV

Our DFT code, spin-polarised r²SCAN, polymorph S5, seeded moments: opposed 1 (some lines and columns)
Crystal: 60 atoms, lattice volume = 1243.253 Å³
Starting moments: Σ|m| = 60 μB on 60 of 60 sites
SCF iter   1: F=-59066.661021 eV  dr2=1.59e2  M=0.000 μB ∫|m|=9.848 μB
SCF iter   2: F=-59129.955937 eV  dr2=6.21e1  M=0.000 μB ∫|m|=6.754 μB
SCF iter  11: F=-59162.130871 eV  dr2=1.30e-4  M=0.000 μB ∫|m|=0.045 μB
SCF iter  20: F=-59162.131011 eV  dr2=5.29e-11  M=0.000 μB ∫|m|=0.000 μB
SCF converged after 20 iterations
Magnetization: 0.0000 μB (192.0000 up, 192.0000 down)
Absolute magnetization: 0.0000 μB (∫|ρ↑−ρ↓|, with the PAW one-centre terms)
E sigma→0 (E₀):  -59162.131011 eV

Our DFT code, spin-polarised r²SCAN, polymorph S5, seeded moments: opposed 2 (some lines and columns)
Crystal: 60 atoms, lattice volume = 1243.253 Å³
Starting moments: Σ|m| = 60 μB on 60 of 60 sites
SCF iter   1: F=-59066.541812 eV  dr2=1.59e2  M=-0.000 μB ∫|m|=9.062 μB
SCF iter   2: F=-59130.359429 eV  dr2=6.18e1  M=0.000 μB ∫|m|=6.116 μB
SCF iter  11: F=-59162.130876 eV  dr2=1.17e-4  M=0.000 μB ∫|m|=0.049 μB
SCF iter  20: F=-59162.131011 eV  dr2=5.28e-11  M=0.000 μB ∫|m|=0.000 μB
SCF converged after 20 iterations
Magnetization: 0.0000 μB (192.0000 up, 192.0000 down)
Absolute magnetization: 0.0000 μB (∫|ρ↑−ρ↓|, with the PAW one-centre terms)
E sigma→0 (E₀):  -59162.131011 eV

Our DFT code, spin-polarised r²SCAN, polymorph S6, seeded moments: parallel (some lines and columns)
Crystal: 60 atoms, lattice volume = 1252.068 Å³
Starting moments: Σ|m| = 60 μB on 60 of 60 sites
SCF iter   1: F=-59079.813077 eV  dr2=1.45e2  M=0.000 μB ∫|m|=4.473 μB
SCF iter   2: F=-59132.676131 eV  dr2=5.96e1  M=0.000 μB ∫|m|=3.003 μB
SCF iter  10: F=-59162.097019 eV  dr2=3.43e-4  M=0.000 μB ∫|m|=0.142 μB
SCF iter  19: F=-59162.097531 eV  dr2=3.46e-10  M=0.000 μB ∫|m|=0.000 μB
SCF converged after 19 iterations
Magnetization: 0.0000 μB (192.0000 up, 192.0000 down)
Absolute magnetization: 0.0001 μB (∫|ρ↑−ρ↓|, with the PAW one-centre terms)
E sigma→0 (E₀):  -59162.097531 eV

Our DFT code, spin-polarised r²SCAN, polymorph S6, seeded moments: opposed 1 (some lines and columns)
Crystal: 60 atoms, lattice volume = 1252.068 Å³
Starting moments: Σ|m| = 60 μB on 60 of 60 sites
SCF iter   1: F=-59073.488138 eV  dr2=1.50e2  M=0.000 μB ∫|m|=9.571 μB
SCF iter   2: F=-59132.054306 eV  dr2=5.90e1  M=0.000 μB ∫|m|=6.646 μB
SCF iter  11: F=-59162.097407 eV  dr2=1.26e-4  M=0.000 μB ∫|m|=0.040 μB
SCF iter  20: F=-59162.097531 eV  dr2=4.13e-11  M=0.000 μB ∫|m|=0.000 μB
SCF converged after 20 iterations
Magnetization: 0.0000 μB (192.0000 up, 192.0000 down)
Absolute magnetization: 0.0000 μB (∫|ρ↑−ρ↓|, with the PAW one-centre terms)
E sigma→0 (E₀):  -59162.097531 eV

Our DFT code, spin-polarised r²SCAN, polymorph S6, seeded moments: opposed 2 (some lines and columns)
Crystal: 60 atoms, lattice volume = 1252.068 Å³
Starting moments: Σ|m| = 60 μB on 60 of 60 sites
SCF iter   1: F=-59074.571800 eV  dr2=1.49e2  M=0.000 μB ∫|m|=8.763 μB
SCF iter   2: F=-59132.469821 eV  dr2=5.85e1  M=0.000 μB ∫|m|=6.128 μB
SCF iter  11: F=-59162.097418 eV  dr2=1.08e-4  M=0.000 μB ∫|m|=0.041 μB
SCF iter  20: F=-59162.097531 eV  dr2=3.65e-11  M=0.000 μB ∫|m|=0.000 μB
SCF converged after 20 iterations
Magnetization: 0.0000 μB (192.0000 up, 192.0000 down)
Absolute magnetization: 0.0000 μB (∫|ρ↑−ρ↓|, with the PAW one-centre terms)
E sigma→0 (E₀):  -59162.097531 eV

Our DFT code, spin-polarised r²SCAN, polymorph S7, seeded moments: parallel (some lines and columns)
Crystal: 60 atoms, lattice volume = 1272.772 Å³
Starting moments: Σ|m| = 60 μB on 60 of 60 sites
SCF iter   1: F=-59069.793501 eV  dr2=1.59e2  M=0.315 μB ∫|m|=4.549 μB
SCF iter   2: F=-59120.645894 eV  dr2=7.93e1  M=0.000 μB ∫|m|=3.080 μB
SCF iter  10: F=-59162.081162 eV  dr2=8.14e-4  M=0.000 μB ∫|m|=0.145 μB
SCF iter  19: F=-59162.081843 eV  dr2=9.77e-10  M=0.000 μB ∫|m|=0.000 μB
SCF converged after 19 iterations
Magnetization: 0.0000 μB (192.0000 up, 192.0000 down)
Absolute magnetization: 0.0001 μB (∫|ρ↑−ρ↓|, with the PAW one-centre terms)
E sigma→0 (E₀):  -59162.081843 eV

Our DFT code, spin-polarised r²SCAN, polymorph S7, seeded moments: opposed 1 (some lines and columns)
Crystal: 60 atoms, lattice volume = 1272.772 Å³
Starting moments: Σ|m| = 60 μB on 60 of 60 sites
SCF iter   1: F=-59065.742536 eV  dr2=1.61e2  M=0.000 μB ∫|m|=10.175 μB
SCF iter   2: F=-59129.700644 eV  dr2=6.26e1  M=0.000 μB ∫|m|=6.911 μB
SCF iter  11: F=-59162.081694 eV  dr2=1.33e-4  M=0.000 μB ∫|m|=0.048 μB
SCF iter  20: F=-59162.081843 eV  dr2=1.10e-10  M=0.000 μB ∫|m|=0.000 μB
SCF converged after 20 iterations
Magnetization: 0.0000 μB (192.0000 up, 192.0000 down)
Absolute magnetization: 0.0000 μB (∫|ρ↑−ρ↓|, with the PAW one-centre terms)
E sigma→0 (E₀):  -59162.081843 eV

Our DFT code, spin-polarised r²SCAN, polymorph S7, seeded moments: opposed 2 (some lines and columns)
Crystal: 60 atoms, lattice volume = 1272.772 Å³
Starting moments: Σ|m| = 60 μB on 60 of 60 sites
SCF iter   1: F=-59067.486147 eV  dr2=1.59e2  M=0.000 μB ∫|m|=8.512 μB
SCF iter   2: F=-59129.911585 eV  dr2=6.27e1  M=0.000 μB ∫|m|=5.975 μB
SCF iter  11: F=-59162.081684 eV  dr2=1.32e-4  M=0.000 μB ∫|m|=0.053 μB
SCF iter  20: F=-59162.081843 eV  dr2=1.23e-10  M=0.000 μB ∫|m|=0.000 μB
SCF converged after 20 iterations
Magnetization: 0.0000 μB (192.0000 up, 192.0000 down)
Absolute magnetization: 0.0000 μB (∫|ρ↑−ρ↓|, with the PAW one-centre terms)
E sigma→0 (E₀):  -59162.081843 eV

Our DFT code, spin-polarised r²SCAN, polymorph S8, seeded moments: parallel (some lines and columns)
Crystal: 60 atoms, lattice volume = 1252.394 Å³
Starting moments: Σ|m| = 60 μB on 60 of 60 sites
SCF iter   1: F=-59038.452810 eV  dr2=1.92e2  M=2.010 μB ∫|m|=5.183 μB
SCF iter   2: F=-59118.734996 eV  dr2=8.20e1  M=0.000 μB ∫|m|=3.170 μB
SCF iter  10: F=-59162.112503 eV  dr2=3.50e-4  M=0.000 μB ∫|m|=0.175 μB
SCF iter  19: F=-59162.113315 eV  dr2=3.24e-10  M=0.000 μB ∫|m|=0.000 μB
SCF converged after 19 iterations
Magnetization: 0.0000 μB (192.0000 up, 192.0000 down)
Absolute magnetization: 0.0001 μB (∫|ρ↑−ρ↓|, with the PAW one-centre terms)
E sigma→0 (E₀):  -59162.113315 eV

Our DFT code, spin-polarised r²SCAN, polymorph S8, seeded moments: opposed 1 (some lines and columns)
Crystal: 60 atoms, lattice volume = 1252.394 Å³
Starting moments: Σ|m| = 60 μB on 60 of 60 sites
SCF iter   1: F=-59052.773031 eV  dr2=1.77e2  M=-0.001 μB ∫|m|=9.767 μB
SCF iter   2: F=-59126.684999 eV  dr2=6.69e1  M=0.000 μB ∫|m|=6.684 μB
SCF iter  11: F=-59162.113134 eV  dr2=1.49e-4  M=0.000 μB ∫|m|=0.054 μB
SCF iter  20: F=-59162.113315 eV  dr2=5.49e-11  M=0.000 μB ∫|m|=0.000 μB
SCF converged after 20 iterations
Magnetization: 0.0000 μB (192.0000 up, 192.0000 down)
Absolute magnetization: 0.0000 μB (∫|ρ↑−ρ↓|, with the PAW one-centre terms)
E sigma→0 (E₀):  -59162.113315 eV

Our DFT code, spin-polarised r²SCAN, polymorph S8, seeded moments: opposed 2 (some lines and columns)
Crystal: 60 atoms, lattice volume = 1252.394 Å³
Starting moments: Σ|m| = 60 μB on 60 of 60 sites
SCF iter   1: F=-59052.902086 eV  dr2=1.77e2  M=-0.000 μB ∫|m|=8.950 μB
SCF iter   2: F=-59126.886956 eV  dr2=6.69e1  M=0.000 μB ∫|m|=6.119 μB
SCF iter  11: F=-59162.113163 eV  dr2=1.41e-4  M=0.000 μB ∫|m|=0.050 μB
SCF iter  20: F=-59162.113315 eV  dr2=6.51e-11  M=0.000 μB ∫|m|=0.000 μB
SCF converged after 20 iterations
Magnetization: 0.0000 μB (192.0000 up, 192.0000 down)
Absolute magnetization: 0.0000 μB (∫|ρ↑−ρ↓|, with the PAW one-centre terms)
E sigma→0 (E₀):  -59162.113315 eV
